# Photoelasticity for F2-2: Si4SnPbO12

Its self-consistent runs, the preliminary ones and those for corrections included. Energies and band edges depend on the cutoff and k-points, and different programs and functionals share no zero. A gap that is reported also takes in k-points off these meshes
| Program | Functional | Cutoff (eV) | Cell | Å³/atom | k-points | Energy (eV) | Band edges on its mesh (eV) | Pressure (GPa) | Largest force (eV/Å) |
| --- | --- | --- | --- | --- | --- | --- | --- | --- | --- |
| VASP | r2scan+rvv10 | 600 | Pb1Sn1Si4O12 | 12.290 | 16 | −228.19230 |  | −0.002 | 0.0198 |
| Our DFT code | r2scan+rvv10 | 500 | Pb1Sn1Si4O12 | 12.290 | 16 | −27340.83276 | 4.6540 7.2716 | −0.234 | 0.0373 |
| Our DFT code | r2scan+rvv10 | 500 | Pb1Sn1Si4O12 | 12.280 | 16 | −27340.83322 | 4.6621 7.3018 | 0.002 | 0.0047 |
| Our DFT code | r2scan+rvv10 | 500 | Pb1Sn1Si4O12 | 12.280 | 54 | −27340.83326 | 4.6547 7.3018 | 0.003 | 0.0047 |
| Our DFT code | r2scan+rvv10 | 500 | Pb1Sn1Si4O12 | 12.280 | 16 | −27340.83322 | 4.6621 7.3017 |  |  |
| Our DFT code | r2scan+rvv10 | 500 | Pb1Sn1Si4O12 | 12.280 | 24 | −27340.83328 | 4.6547 7.3018 |  |  |
| Our DFT code | r2scan | 500 | Pb1Sn1Si4O12 | 12.280 | 24 | −27351.20939 | 4.6658 7.3295 |  |  |
| Our DFT code | r2scan+rvv10 | 500 | Pb1Sn1Si4O12 | 12.280 | 27 | −27340.83083 |  | 0.001 | 0.0048 |
| Our DFT code | r2scan+rvv10 | 500 | Pb1Sn1Si4O12 | 12.464 | 27 | −27340.77454 |  | −2.754 | 0.4037 |
| Our DFT code | r2scan+rvv10 | 500 | Pb1Sn1Si4O12 | 12.096 | 27 | −27340.77038 |  | 3.063 | 0.4667 |
| Our DFT code | r2scan+rvv10 | 500 | Pb1Sn1Si4O12 | 12.464 | 27 | −27340.77269 |  | −2.914 | 0.4470 |
| Our DFT code | r2scan+rvv10 | 500 | Pb1Sn1Si4O12 | 12.096 | 27 | −27340.76853 |  | 3.234 | 0.5107 |
| Our DFT code | r2scan+rvv10 | 500 | Pb1Sn1Si4O12 | 12.463 | 42 | −27340.72383 |  | −2.874 | 0.9090 |
| Our DFT code | r2scan+rvv10 | 500 | Pb1Sn1Si4O12 | 12.095 | 42 | −27340.71648 |  | 3.299 | 1.0252 |
| Our DFT code | r2scan+rvv10 | 500 | Pb1Sn1Si4O12 | 12.277 | 42 | −27340.74320 |  | −0.016 | 0.8955 |
| Our DFT code | r2scan+rvv10 | 500 | Pb1Sn1Si4O12 | 12.277 | 42 | −27340.74239 |  | 0.286 | 0.9646 |
| Our DFT code | r2scan | 500 | Pb1Sn1Si4O12 | 12.280 | 44 | −27351.20939 | 4.6672 7.3295 |  |  |
| Our DFT code | r2scan | 500 | Pb1Sn1Si4O12 | 12.464 | 44 | −27351.20880 | 4.5059 7.0488 |  |  |
| Our DFT code | r2scan | 500 | Pb1Sn1Si4O12 | 12.096 | 44 | −27351.15474 | 4.8396 7.6186 |  |  |
| Our DFT code | r2scan | 500 | Pb1Sn1Si4O12 | 12.464 | 44 | −27351.20410 | 4.4889 7.1181 |  |  |
| Our DFT code | r2scan | 500 | Pb1Sn1Si4O12 | 12.096 | 44 | −27351.15144 | 4.8581 7.5412 |  |  |
| Our DFT code | r2scan | 500 | Pb1Sn1Si4O12 | 12.463 | 74 | −27351.19593 | 4.4908 7.0591 |  |  |
| Our DFT code | r2scan | 500 | Pb1Sn1Si4O12 | 12.095 | 74 | −27351.14154 | 4.8641 7.5827 |  |  |
| Our DFT code | r2scan | 500 | Pb1Sn1Si4O12 | 12.277 | 74 | −27351.16226 | 4.6697 7.3676 |  |  |
| Our DFT code | r2scan | 500 | Pb1Sn1Si4O12 | 12.277 | 74 | −27351.16417 | 4.6793 7.2982 |  |  |
